# Phonons of RbSbBr6 in DFT: Rb3Sb5Br28

Calculated with VASP (r²SCAN+rVV10) and phonopy.

## The displacements

| Run | Atom | Displacement (Å) | Energy above the undisplaced cell (meV) | Restoring force over displacement (eV/Å²) | Electronic steps |
| --- | --- | --- | --- | --- | --- |
| 1 | Br 1 | 0.0000 0.0200 0.0000 | 0.67 | 2.991 | 16 |
| 2 | Br 1 | −0.0032 0.0093 0.0174 | 0.19 | 2.026 | 14 |
| 3 | Br 1 | 0.0177 −0.0093 0.0001 | 0.93 | 6.362 | 40 |
| 4 | Br 17 | 0.0000 0.0200 0.0000 | 0.58 | 3.349 | 40 |
| 5 | Br 17 | −0.0032 0.0093 0.0174 | 1.60 | 8.561 | 20 |
| 6 | Br 17 | 0.0177 −0.0093 0.0001 | 1.03 | 3.646 | 20 |
| 7 | Br 33 | 0.0000 0.0200 0.0000 | 1.10 | 6.796 | 16 |
| 8 | Br 33 | −0.0032 0.0093 0.0174 | 0.62 | 4.714 | 40 |
| 9 | Br 33 | 0.0177 −0.0093 0.0001 | 1.81 | 6.492 | 32 |
| 10 | Rb 49 | −0.0032 0.0093 0.0174 | 0.20 | 0.979 | 21 |
| 11 | Rb 49 | 0.0177 −0.0093 0.0001 | 0.18 | 0.906 | 40 |
| 12 | Sb 57 | 0.0000 0.0200 0.0000 | 2.92 | 14.651 | 19 |
| 13 | Sb 57 | −0.0032 0.0093 0.0174 | 2.93 | 14.723 | 15 |
| 14 | Sb 57 | 0.0177 −0.0093 0.0001 | 2.70 | 13.587 | 22 |
| 15 | Br 1 | 0.0000 −0.0200 0.0000 | 0.52 | 2.983 | 14 |
| 16 | Br 1 | 0.0032 −0.0093 −0.0174 | 0.64 | 2.039 | 17 |
| 17 | Br 1 | −0.0177 0.0093 −0.0001 | 1.54 | 5.958 | 16 |
| 18 | Br 17 | 0.0000 −0.0200 0.0000 | 0.75 | 3.302 | 40 |
| 19 | Br 17 | 0.0032 −0.0093 −0.0174 | 1.67 | 7.850 | 22 |
| 20 | Br 17 | −0.0177 0.0093 −0.0001 | 0.43 | 3.779 | 18 |
| 21 | Br 33 | 0.0000 −0.0200 0.0000 | 1.57 | 6.457 | 14 |
| 22 | Br 33 | 0.0032 −0.0093 −0.0174 | 1.25 | 4.588 | 41 |
| 23 | Br 33 | −0.0177 0.0093 −0.0001 | 0.89 | 7.047 | 29 |
| 24 | Rb 49 | 0.0032 −0.0093 −0.0174 | 0.20 | 0.950 | 22 |
| 25 | Rb 49 | −0.0177 0.0093 −0.0001 | 0.17 | 0.877 | 40 |
| 26 | Sb 57 | 0.0000 −0.0200 0.0000 | 2.93 | 14.586 | 22 |
| 27 | Sb 57 | 0.0032 −0.0093 −0.0174 | 2.93 | 14.716 | 21 |
| 28 | Sb 57 | −0.0177 0.0093 −0.0001 | 2.70 | 13.549 | 28 |

## The run that the report quotes

```
DAV:  13    -0.101446158714E+04   -0.43277E-03   -0.45411E-03  1256   0.783E-02    0.247E+00
DAV:  14    -0.101446150497E+04    0.82170E-04   -0.58294E-04  1032   0.677E-02    0.144E+00
DAV:  15    -0.101446150118E+04    0.37909E-05   -0.21490E-04   816   0.322E-02    0.535E-01
DAV:  16    -0.101446150537E+04   -0.41879E-05   -0.47222E-05   576   0.337E-02    0.450E-01
DAV:  17    -0.101446152059E+04   -0.15216E-04   -0.80638E-05   896   0.194E-02    0.108E-01
DAV:  18    -0.101446152289E+04   -0.23004E-05   -0.12719E-05   432   0.206E-02    0.148E-01
DAV:  19    -0.101446152431E+04   -0.14217E-05   -0.67321E-06   472   0.168E-02
   1 F= -.10144615E+04 E0= -.10144615E+04  d E =-.236089E-18
```

```
  FREE ENERGIE OF THE ION-ELECTRON SYSTEM (eV)
  ---------------------------------------------------
  free  energy   TOTEN  =     -1014.46152431 eV

  energy  without entropy=    -1014.46152431  energy(sigma->0) =    -1014.46152431
 POSITION                                       TOTAL-FORCE (eV/Angst)
 -----------------------------------------------------------------------------------
      5.25631     12.53031     11.03185        -0.008809      0.025938      0.001827
      5.25631      5.91319     11.03185         0.017481     -0.007063      0.019396
     -1.06208     15.83887     11.00222         0.016887     -0.004468      0.019543
     -1.06208      9.22175     11.00222         0.013103     -0.004428      0.017811
     11.44502     -2.60463      1.44552        -0.015609      0.000939     -0.017865
     11.44502      4.01250      1.44552        -0.040702      0.033880     -0.034875
      5.12663      0.70394      1.41589        -0.019515      0.003802     -0.019200
      5.12663      7.32106      1.41589        -0.015593      0.003610     -0.017684
     10.31809      9.22175      7.63976        -0.016761     -0.005892     -0.020607
     10.31809      2.60463      7.63976        -0.016138     -0.004367     -0.017333
      3.99970     12.53031      7.61012        -0.014998     -0.002798     -0.018111
      3.99970      5.91319      7.61012        -0.016460     -0.004400     -0.018742
      6.38323      0.70394      4.83762         0.016784      0.003842      0.019885
      6.38323      7.32106      4.83762         0.016268      0.002443      0.016689
      0.06484      4.01250      4.80798         0.016583      0.003842      0.018367
      0.06484     10.62962      4.80798         0.017989      0.005485      0.019218
      8.18960     10.48257     10.30755        -0.027050      0.039039      0.033954
      8.18960      3.86545     10.30755        -0.014930      0.001290     -0.001992
      1.87121     13.79113     10.27791        -0.013404      0.003330     -0.001932
      1.87121      7.17401     10.27791        -0.015811      0.003849     -0.001273
      8.51172     -0.55688      2.16983         0.015290     -0.006784     -0.000200
      8.51172      6.06024      2.16983         0.001981      0.031338      0.037312
      2.19333      2.75168      2.14019         0.014076     -0.004007      0.000983
      2.19333      9.36880      2.14019         0.016502     -0.004937      0.000061
      7.38479      0.55688      8.36406         0.014163      0.002551      0.002221
      7.38479      7.17401      8.36406         0.015385      0.004211      0.000169
      1.06640      3.86545      8.33443         0.014801      0.003838      0.000907
      1.06640     10.48257      8.33443         0.015198      0.004234      0.001777
      9.31653      9.36880      4.11331        -0.014253     -0.003967     -0.001986
      9.31653      2.75168      4.11331        -0.015436     -0.005507     -0.000136
      2.99814     12.67736      4.08368        -0.014221     -0.003775     -0.000369
      2.99814      6.06024      4.08368        -0.015030     -0.004189     -0.001112
      9.74920     -0.46164      5.80497        -0.021625      0.012997      0.008362
      9.74920      6.15549      5.80497        -0.020810      0.012140      0.005198
      3.43081      2.84692      5.77533        -0.021162      0.012784      0.007353
      3.43081      9.46405      5.77533        -0.020849      0.013404      0.007518
      6.95212     10.38732      6.67241         0.021278     -0.013799     -0.009446
      6.95212      3.77020      6.67241         0.020599     -0.013221     -0.006609
      0.63373     13.69589      6.64277         0.021287     -0.012723     -0.007389
      0.63373      7.07876      6.64277         0.021011     -0.013082     -0.007378
      8.07904     -3.77021      0.47817         0.019202      0.009051     -0.007293
      8.07904      2.84692      0.47817         0.063680      0.096654     -0.019906
      1.76065     -0.46164      0.44854         0.016784      0.011995     -0.007335
      1.76065      6.15548      0.44854         0.021898      0.012978     -0.007282
      8.62228     13.69589     11.99920         0.026112      0.077338     -0.006738
      8.62228      7.07877     11.99920        -0.023328     -0.016749      0.007689
      2.30389     17.00445     11.96957        -0.020169     -0.012924      0.007500
      2.30389     10.38733     11.96957        -0.025484     -0.014001      0.007486
     -1.69039      6.04642      9.29135         0.001246     -0.003082     -0.003692
     -1.69039     12.66354      9.29135        -0.001095      0.001706      0.000754
      4.62800      2.73785      9.32099        -0.001054      0.002599     -0.000796
      4.62800      9.35498      9.32099         0.003893     -0.001187      0.004660
     -0.56346     13.80496      3.09712         0.003104     -0.001764      0.004653
     -0.56346      7.18783      3.09712        -0.001611      0.001046     -0.001787
      5.75493     10.49639      3.12675         0.000148      0.000731      0.000170
      5.75493      3.87927      3.12675         0.001133     -0.004465     -0.002912
      9.47758      4.98284      0.04445        -0.016272     -0.293018     -0.007788
      9.47758     -1.65428      0.04445         0.001720      0.016430      0.000071
      3.15919      8.27140      0.01482        -0.006202      0.002903     -0.000843
      3.15919      1.65428      0.01482         0.009208      0.000345      0.002838
      8.35066      1.65428      6.23869         0.002459      0.003302     -0.007622
      8.35066      8.27140      6.23869         0.000863      0.003192      0.006209
      2.03227      4.96284      6.20905         0.000034      0.000245      0.000368
      2.03227     11.57997      6.20905        -0.003767     -0.002703     -0.002717
 -----------------------------------------------------------------------------------
    total drift:                               -0.003359     -0.002176     -0.001136
```

## Frequencies at the wave vectors that the supercell holds, in THz

(0.500, 0.000, 0.500): 0.72 0.78 0.88 0.88 1.09 1.16 1.18 1.21 1.44 1.45 1.50 1.51 1.60 1.60 1.63 1.71 1.79 1.83 2.30 2.32 2.38 2.45 2.52 2.72 3.03 3.06 3.10 3.21 3.31 3.32 3.37 3.44 3.49 3.51 3.65 3.68 4.83 4.97 5.10 5.15 5.51 5.54 6.37 6.60 6.79 6.83 7.13 7.24

(0.000, 0.500, 0.000): 0.73 0.89 0.94 0.98 1.02 1.06 1.14 1.16 1.27 1.36 1.36 1.58 1.58 1.69 1.72 1.80 1.85 1.95 2.35 2.40 2.41 2.45 2.49 2.60 3.02 3.08 3.19 3.21 3.34 3.41 3.41 3.44 3.46 3.50 3.64 3.67 4.85 5.01 5.02 5.11 5.50 5.52 6.38 6.55 6.84 6.87 7.14 7.16

Further known sources of error: the mesh of k-points or wave vectors.
